# Searches of neighbouring compositions: Zn5SbSe4SCl3

DFT here is VASP in r²SCAN+rVV10. “The potential” is a learned interatomic potential.

Zn6SbSe5SCl3, as DFT relaxed it:
P1; a 6.455, b 7.815, c 15.805, α 104.3, β 96.8, γ 90.0
Zn 0.666 0.256 0.075
Zn 0.037 0.836 0.733
Zn 0.982 0.471 0.501
Zn 0.502 0.249 0.574
Zn 0.404 0.400 0.358
Zn 0.532 0.619 0.781
Zn 0.666 0.758 0.075
Zn 0.056 0.336 0.733
Zn 0.965 0.970 0.502
Zn 0.503 0.766 0.578
Zn 0.407 0.902 0.366
Zn 0.533 0.103 0.784
Sb 0.106 0.475 0.011
Sb 0.105 0.975 0.012
Se 0.308 0.273 0.106
Se 0.858 0.537 0.134
Se 0.183 0.629 0.814
Se 0.603 0.472 0.501
Se 0.125 0.256 0.577
Se 0.183 0.125 0.815
Se 0.308 0.772 0.106
Se 0.859 0.037 0.135
Se 0.124 0.762 0.579
Se 0.671 0.330 0.723
S 0.667 0.832 0.722
S 0.601 0.968 0.501
Cl 0.733 0.687 0.928
Cl 0.050 0.399 0.356
Cl 0.494 0.113 0.292
Cl 0.733 0.180 0.929
Cl 0.052 0.898 0.359
Cl 0.495 0.619 0.291
Zn has 4 Se/S/Cl at 2.28–2.49 Å; Sb has 3 Se at 2.61–2.68 Å.

The relaxation of Zn6SbSe5SCl3 on the coarser k-mesh, printed by the script:
step   energy/eV  volume/Å³  force/(eV/Å)  pressure/GPa  cycles
   1  -372.58444    767.329        0.1905         0.047      11
   2  -372.55661    782.761        0.1807        -0.564      22
   3  -372.60527    766.739        0.0134         0.075      16

VASP's OSZICAR for Zn6SbSe5SCl3, on the final 4×3×2 k-mesh:
       N       E                     dE             d eps       ncg     rms          rms(c)
DAV:   1    -0.372774637454E+03   -0.37277E+03   -0.64895E+00  8648   0.288E+01    0.318E+00
DAV:   2    -0.372633655673E+03    0.14098E+00   -0.15719E+00  7040   0.315E+01    0.159E+00
DAV:   3    -0.372670389846E+03   -0.36734E-01   -0.61939E-01  7744   0.183E+01    0.941E-01
DAV:   4    -0.372712182396E+03   -0.41793E-01   -0.48543E-01  9376   0.874E+00    0.531E-01
DAV:   5    -0.372722869304E+03   -0.10687E-01   -0.12296E-01  9664   0.309E+00    0.210E-01
DAV:   6    -0.372722825364E+03    0.43940E-04   -0.13749E-02  8616   0.252E+00    0.110E-01
DAV:   7    -0.372722864608E+03   -0.39244E-04   -0.71297E-03  9000   0.124E+00    0.598E-02
DAV:   8    -0.372722833940E+03    0.30668E-04   -0.29243E-03  9880   0.418E-01    0.296E-02
DAV:   9    -0.372722815095E+03    0.18845E-04   -0.34134E-04  6824   0.304E-01    0.185E-02
DAV:  10    -0.372722805108E+03    0.99873E-05   -0.68109E-05  5456   0.171E-01    0.850E-03
DAV:  11    -0.372722762800E+03    0.42307E-04   -0.36211E-05  4592   0.860E-02    0.268E-03
DAV:  12    -0.372722773424E+03   -0.10624E-04   -0.98888E-06  3752   0.542E-02    0.177E-03
DAV:  13    -0.372722776517E+03   -0.30933E-05   -0.49370E-06  3488   0.407E-02
   1 F= -.37272278E+03 E0= -.37272278E+03  d E =-.994880E-23

Zn8SbSe6SCl5, as DFT relaxed it:
P1; a 6.807, b 7.929, c 9.807, α 87.6, β 75.1, γ 88.5
Zn 0.477 0.801 0.923
Zn 0.962 0.568 0.920
Zn 0.949 0.064 0.914
Zn 0.759 0.069 0.591
Zn 0.511 0.038 0.249
Zn 0.471 0.294 0.914
Zn 0.251 0.823 0.584
Zn 0.244 0.325 0.583
Sb 0.547 0.527 0.242
Se 0.361 0.794 0.183
Se 0.156 0.313 0.838
Se 0.462 0.571 0.511
Se 0.661 0.547 0.843
Se 0.455 0.075 0.499
Se 0.163 0.818 0.841
S 0.658 0.051 0.835
Cl 0.845 0.091 0.157
Cl 0.952 0.305 0.504
Cl 0.309 0.229 0.154
Cl 0.909 0.616 0.173
Cl 0.955 0.836 0.509
Zn has 4 Se/S/Cl at 2.27–2.47 Å; Sb has 3 Se/Cl at 2.49–2.59 Å.

The relaxation of Zn8SbSe6SCl5 on the coarser k-mesh, printed by the script:
step   energy/eV  volume/Å³  force/(eV/Å)  pressure/GPa  cycles
   1  -234.17557    511.632        0.2381         0.032      12
   2  -234.15129    521.928        0.2443        -0.623      19
   3    -234.187    510.965        0.0241         0.013      16

VASP's OSZICAR for Zn8SbSe6SCl5, on the final 4×3×3 k-mesh:
       N       E                     dE             d eps       ncg     rms          rms(c)
DAV:   1    -0.234386335082E+03   -0.23439E+03   -0.50779E+00  8664   0.268E+01    0.296E+00
DAV:   2    -0.234249293836E+03    0.13704E+00   -0.10167E+00  7056   0.272E+01    0.146E+00
DAV:   3    -0.234273554673E+03   -0.24261E-01   -0.24721E-01  7432   0.137E+01    0.827E-01
DAV:   4    -0.234273509885E+03    0.44788E-04   -0.70511E-02  8256   0.101E+01    0.345E-01
DAV:   5    -0.234275442072E+03   -0.19322E-02   -0.25614E-02  9064   0.225E+00    0.115E-01
DAV:   6    -0.234275209256E+03    0.23282E-03   -0.58408E-03  6904   0.357E+00    0.473E-02
DAV:   7    -0.234275476735E+03   -0.26748E-03   -0.29228E-03  8584   0.870E-01    0.413E-02
DAV:   8    -0.234275428167E+03    0.48568E-04   -0.31665E-04  7648   0.633E-01    0.153E-02
DAV:   9    -0.234275449125E+03   -0.20958E-04   -0.26575E-04  7296   0.216E-01    0.140E-02
DAV:  10    -0.234275447200E+03    0.19250E-05   -0.82368E-05  5512   0.241E-01    0.644E-03
DAV:  11    -0.234275454045E+03   -0.68449E-05   -0.17852E-05  3976   0.107E-01    0.313E-03
DAV:  12    -0.234275457295E+03   -0.32505E-05   -0.52116E-06  3120   0.644E-02
   1 F= -.23427546E+03 E0= -.23427546E+03  d E =-.207710E-13

The lowest states of the two searches for Zn9Sb2Se7S2Cl6, in the potential:
group  atoms  Å³/atom  meV/atom
P1        52    24.91       0.0
P1        26    24.88       0.6
P1        26    24.91       1.8
P1        52    24.97       2.2
P1        52    24.99       2.6
P1        52    24.94       2.7
P1        26    26.55       9.3
P1        52    26.61      10.3
P1        26    26.57      10.5
P1        52    26.67      11.0
P1        26    26.66      11.1
P1        26    26.63      11.2

The lowest of them:
P1; a 6.686, b 12.514, c 16.810, α 72.3, β 81.4, γ 76.0
Zn 0.961 0.166 0.080
Zn 0.936 0.855 0.519
Zn 0.589 0.043 0.649
Zn 0.400 0.159 0.186
Zn 0.716 0.836 0.342
Zn 0.351 0.939 0.884
Zn 0.400 0.024 0.482
Zn 0.497 0.151 0.980
Zn 0.522 0.706 0.601
Zn 0.437 0.672 0.068
Zn 0.467 0.318 0.509
Zn 0.067 0.555 0.655
Zn 0.874 0.655 0.188
Zn 0.213 0.349 0.333
Zn 0.813 0.429 0.879
Zn 0.857 0.530 0.467
Zn 0.954 0.555 0.010
Zn 0.039 0.193 0.604
Sb 0.771 0.147 0.323
Sb 0.110 0.863 0.742
Sb 0.292 0.645 0.369
Sb 0.603 0.359 0.720
Se 0.304 0.062 0.105
Se 0.686 0.252 0.167
Se 0.239 0.878 0.577
Se 0.875 0.066 0.718
Se 0.056 0.843 0.372
Se 0.487 0.029 0.333
Se 0.476 0.882 0.756
Se 0.200 0.509 0.514
Se 0.752 0.362 0.564
Se 0.380 0.561 0.713
Se 0.562 0.336 0.360
Se 0.997 0.534 0.326
Se 0.956 0.381 0.751
Se 0.573 0.693 0.454
S 0.712 0.034 0.513
S 0.830 0.721 0.633
S 0.735 0.556 0.125
S 0.343 0.213 0.632
Cl 0.550 0.837 0.991
Cl 0.128 0.299 0.225
Cl 0.805 0.613 0.883
Cl 0.052 0.872 0.907
Cl 0.114 0.191 0.453
Cl 0.845 0.087 0.993
Cl 0.024 0.354 0.990
Cl 0.156 0.743 0.148
Cl 0.638 0.807 0.222
Cl 0.366 0.127 0.867
Cl 0.520 0.351 0.920
Cl 0.289 0.575 0.000
Zn has 4 Se/S/Cl at 2.25–2.63 Å; Sb has 3 or 4 Se/Cl at 2.57–2.96 Å.

The lowest states of the two searches for Zn6SbSe5SCl3, in the potential:
group  atoms  Å³/atom  meV/atom
P1        32    23.98       0.0
Pm        16    23.99       0.9
P1        32    24.04       1.3
Cm        32    24.05       1.3
Pm        16    24.12       2.8
Cm        32    24.05       3.2
P1        16    23.93      36.1
P1        16    24.01      36.9
P1        32    24.14      37.5
P1        16    23.62      37.6
P1        16    23.64      37.6
P1        16    23.63      38.0

The lowest of them:
P1; a 6.466, b 7.783, c 15.844, α 75.8, β 83.3, γ 90.0
Zn 0.662 0.817 0.927
Zn 0.039 0.898 0.265
Zn 0.983 0.031 0.498
Zn 0.502 0.324 0.426
Zn 0.407 0.958 0.642
Zn 0.531 0.164 0.218
Zn 0.662 0.315 0.928
Zn 0.056 0.398 0.265
Zn 0.967 0.533 0.497
Zn 0.503 0.813 0.422
Zn 0.410 0.464 0.636
Zn 0.531 0.680 0.215
Sb 0.103 0.536 0.988
Sb 0.102 0.036 0.988
Se 0.304 0.832 0.894
Se 0.855 0.596 0.867
Se 0.183 0.186 0.183
Se 0.604 0.029 0.500
Se 0.126 0.322 0.421
Se 0.182 0.692 0.183
Se 0.304 0.333 0.895
Se 0.856 0.097 0.866
Se 0.125 0.819 0.419
Se 0.670 0.393 0.277
S 0.666 0.890 0.278
S 0.602 0.533 0.499
Cl 0.736 0.241 0.072
Cl 0.054 0.958 0.643
Cl 0.497 0.179 0.709
Cl 0.736 0.747 0.071
Cl 0.055 0.462 0.640
Cl 0.497 0.672 0.711
Zn has 4 Se/S/Cl at 2.28–2.49 Å; Sb has 3 Se at 2.60–2.67 Å.

The lowest states of the two searches for Zn8SbSe6SCl5, in the potential:
group  atoms  Å³/atom  meV/atom
P1        21    24.36       0.0
P1        42    24.31       0.3
P1        21    24.26       0.4
P1        42    24.31       0.4
P1        42    24.31       0.5
P1        42    24.31       1.1
Cm        42    23.18       5.3
P1        42    23.17       5.9
P1        42    23.14       6.0
Cm        42    23.15       6.1
P1        21    23.01       6.4
Cm        42    23.11       6.4

The lowest of them:
P1; a 6.828, b 7.913, c 9.814, α 87.7, β 75.0, γ 88.6
Zn 0.475 0.799 0.924
Zn 0.961 0.567 0.919
Zn 0.950 0.064 0.914
Zn 0.762 0.068 0.589
Zn 0.509 0.038 0.249
Zn 0.470 0.294 0.916
Zn 0.254 0.822 0.584
Zn 0.247 0.326 0.582
Sb 0.545 0.529 0.243
Se 0.357 0.792 0.184
Se 0.157 0.313 0.838
Se 0.469 0.572 0.510
Se 0.660 0.547 0.842
Se 0.457 0.075 0.499
Se 0.163 0.817 0.841
S 0.658 0.050 0.835
Cl 0.842 0.094 0.157
Cl 0.955 0.305 0.504
Cl 0.307 0.227 0.154
Cl 0.900 0.623 0.173
Cl 0.958 0.835 0.510
Zn has 4 Se/S/Cl at 2.27–2.48 Å; Sb has 3 Se/Cl at 2.46–2.57 Å.

The lowest states of the two searches for Zn7Sb2Se6S2Cl4, in the potential:
group  atoms  Å³/atom  meV/atom
P1        42    26.12       0.0
P1        21    26.12       0.1
Cm        21    26.16       0.8
P1        42    26.14       1.5
P1        21    25.24       2.2
P1        21    26.15       2.6
P1        42    24.68      13.3
P1        42    24.71      13.4
P1        42    24.68      13.4
P1        42    24.64      14.3
P1        42    24.77      14.4
P1        42    24.73      14.4

The lowest of them:
P1; a 7.570, b 12.605, c 12.921, α 64.5, β 88.6, γ 80.7
Zn 0.948 0.253 0.410
Zn 0.427 0.262 0.403
Zn 0.687 0.254 0.663
Zn 0.557 0.777 0.091
Zn 0.621 0.535 0.378
Zn 0.778 0.778 0.867
Zn 0.192 0.997 0.081
Zn 0.443 0.253 0.907
Zn 0.932 0.257 0.907
Zn 0.192 0.252 0.166
Zn 0.056 0.779 0.590
Zn 0.119 0.533 0.878
Zn 0.280 0.777 0.368
Zn 0.688 0.000 0.578
Sb 0.675 0.300 0.144
Sb 0.046 0.757 0.112
Sb 0.177 0.302 0.636
Sb 0.544 0.758 0.612
Se 0.517 0.882 0.731
Se 0.570 0.745 0.290
Se 0.782 0.901 0.976
Se 0.274 0.879 0.977
Se 0.969 0.167 0.774
Se 0.950 0.162 0.279
Se 0.020 0.879 0.232
Se 0.067 0.744 0.790
Se 0.281 0.902 0.475
Se 0.772 0.881 0.476
Se 0.446 0.164 0.775
Se 0.706 0.166 0.037
S 0.698 0.196 0.515
S 0.208 0.182 0.527
S 0.464 0.181 0.272
S 0.201 0.192 0.019
Cl 0.664 0.627 0.027
Cl 0.388 0.467 0.322
Cl 0.891 0.459 0.326
Cl 0.640 0.460 0.576
Cl 0.164 0.627 0.528
Cl 0.889 0.462 0.824
Cl 0.389 0.459 0.826
Cl 0.139 0.458 0.076
Zn has 3 or 4 Se/S/Cl at 2.26–2.51 Å; Sb has 3 Se/S at 2.46–2.61 Å.

The lowest states of the two searches for Zn9Sb2Se8SCl6, in the potential:
group  atoms  Å³/atom  meV/atom
P1        26    24.61       0.0
P1        52    24.56       2.1
P1        52    24.57       3.8
P1        52    24.56       3.9
P1        26    24.50       4.1
P1        52    24.62       5.4
P1        52    26.97      22.1
P1        52    26.55      24.1
P1        52    26.45      27.6
P1        52    26.38      27.7
P1        52    26.94      28.1
P1        52    26.63      29.4

The lowest of them:
P1; a 7.285, b 9.222, c 9.739, α 80.6, β 84.2, γ 84.3
Zn 0.540 0.650 0.081
Zn 0.730 0.006 0.176
Zn 0.148 0.518 0.565
Zn 0.021 0.647 0.185
Zn 0.401 0.164 0.659
Zn 0.346 0.294 0.286
Zn 0.658 0.526 0.691
Zn 0.918 0.260 0.394
Zn 0.006 0.337 0.941
Sb 0.277 0.758 0.770
Sb 0.832 0.050 0.786
Se 0.717 0.207 0.977
Se 0.576 0.924 0.689
Se 0.956 0.561 0.777
Se 0.795 0.799 0.049
Se 0.066 0.386 0.172
Se 0.701 0.283 0.604
Se 0.435 0.527 0.905
Se 0.414 0.667 0.541
S 0.193 0.282 0.511
Cl 0.272 0.785 0.148
Cl 0.248 0.164 0.884
Cl 0.923 0.023 0.347
Cl 0.442 0.050 0.292
Cl 0.923 0.644 0.419
Cl 0.580 0.446 0.262
Zn has 4 Se/S/Cl at 2.27–2.53 Å; Sb has 3 Se at 2.55–2.76 Å.

The lowest states of the two searches for Zn9SbSe6S2Cl5, in the potential:
group  atoms  Å³/atom  meV/atom
P1        46    24.03       0.0
P1        46    24.04       0.6
P1        46    24.04       0.8
P1        46    23.97       1.1
P1        46    23.98       1.2
P1        46    23.98       1.2
Pm        23    25.69      13.9
Cm        46    25.67      14.4
Cm        46    25.75      14.7
P1        46    25.77      15.0
P1        46    25.75      15.0
P1        46    25.72      15.1

The lowest of them:
P1; a 3.821, b 9.171, c 31.840, α 90.7, β 91.1, γ 97.8
Zn 0.106 0.926 0.193
Zn 0.216 0.025 0.073
Zn 0.457 0.657 0.111
Zn 0.825 0.298 0.156
Zn 0.090 0.490 0.468
Zn 0.796 0.390 0.037
Zn 0.519 0.592 0.230
Zn 0.579 0.146 0.483
Zn 0.620 0.160 0.276
Zn 0.453 0.418 0.688
Zn 0.520 0.481 0.570
Zn 0.786 0.117 0.611
Zn 0.113 0.729 0.651
Zn 0.809 0.041 0.970
Zn 0.111 0.827 0.537
Zn 0.767 0.017 0.724
Zn 0.280 0.696 0.991
Zn 0.790 0.827 0.853
Sb 0.076 0.638 0.341
Sb 0.326 0.196 0.815
Se 0.630 0.795 0.373
Se 0.665 0.091 0.203
Se 0.071 0.741 0.247
Se 0.768 0.186 0.086
Se 0.024 0.822 0.120
Se 0.387 0.461 0.163
Se 0.885 0.386 0.821
Se 0.005 0.559 0.707
Se 0.322 0.180 0.733
Se 0.352 0.280 0.620
Se 0.679 0.901 0.656
Se 0.666 0.991 0.542
S 0.283 0.948 0.002
S 0.347 0.538 0.046
S 0.564 0.396 0.500
S 0.067 0.628 0.582
Cl 0.023 0.432 0.397
Cl 0.097 0.086 0.311
Cl 0.150 0.740 0.469
Cl 0.529 0.405 0.281
Cl 0.061 0.101 0.442
Cl 0.826 0.029 0.897
Cl 0.249 0.699 0.866
Cl 0.842 0.293 0.971
Cl 0.745 0.861 0.782
Cl 0.758 0.651 0.951
Zn has 4 Se/S/Cl at 2.27–2.63 Å; Sb has 3 Se/Cl at 2.57–2.61 Å.
